# Excerpts of the magnetic runs: VXe2Se3N (part 1 of 4)

The nominal charges in VXe2Se3N are V +5, Xe +2, Se -2 and N -3.

Starting structure, polymorph S155, from a relaxation in r²SCAN+rVV10 that didn't meet its tolerances
atoms  volume (Å³ an atom)
56     33.894

Our DFT code, linear response in r²SCAN+U, polymorph S155, in a first state, with U in = V 4.0 eV, cell repeated 1×1×1
Crystal: 56 atoms, lattice volume = 1898.081 Å³
V (atom 8 and its equivalents): n₀ = 3.7015, χ₀ = -0.6273 eV⁻¹, χ = -0.1531 eV⁻¹, U = 4.936 eV
V (atom 9 and its equivalents): n₀ = 3.6381, χ₀ = -0.5147 eV⁻¹, χ = -0.1535 eV⁻¹, U = 4.567 eV
V (atom 10 and its equivalents): n₀ = 3.6932, χ₀ = -0.6363 eV⁻¹, χ = -0.1533 eV⁻¹, U = 4.947 eV
V (atom 11 and its equivalents): n₀ = 3.7001, χ₀ = -0.6298 eV⁻¹, χ = -0.1532 eV⁻¹, U = 4.937 eV
V (atom 12 and its equivalents): n₀ = 3.6399, χ₀ = -0.4998 eV⁻¹, χ = -0.1532 eV⁻¹, U = 4.520 eV
V (atom 13 and its equivalents): n₀ = 3.6922, χ₀ = -0.6315 eV⁻¹, χ = -0.1533 eV⁻¹, U = 4.937 eV
V (atom 14 and its equivalents): n₀ = 3.6388, χ₀ = -0.5088 eV⁻¹, χ = -0.1533 eV⁻¹, U = 4.554 eV
V (atom 15 and its equivalents): n₀ = 3.6408, χ₀ = -0.4996 eV⁻¹, χ = -0.1532 eV⁻¹, U = 4.520 eV

Our DFT code, linear response in r²SCAN+U, polymorph S155, in the lowest state of the search below, with U in = V 4.74 eV, cell repeated 1×1×1
Crystal: 56 atoms, lattice volume = 1898.081 Å³
V (atom 8 and its equivalents): n₀ = 3.6811, χ₀ = -0.5511 eV⁻¹, χ = -0.1493 eV⁻¹, U = 4.879 eV
V (atom 9 and its equivalents): n₀ = 3.6134, χ₀ = -0.4569 eV⁻¹, χ = -0.1506 eV⁻¹, U = 4.450 eV
V (atom 10 and its equivalents): n₀ = 3.6653, χ₀ = -0.5400 eV⁻¹, χ = -0.1488 eV⁻¹, U = 4.865 eV
V (atom 11 and its equivalents): n₀ = 3.6806, χ₀ = -0.5545 eV⁻¹, χ = -0.1495 eV⁻¹, U = 4.882 eV
V (atom 12 and its equivalents): n₀ = 3.6151, χ₀ = -0.4547 eV⁻¹, χ = -0.1504 eV⁻¹, U = 4.447 eV
V (atom 13 and its equivalents): n₀ = 3.6650, χ₀ = -0.5371 eV⁻¹, χ = -0.1487 eV⁻¹, U = 4.861 eV
V (atom 14 and its equivalents): n₀ = 3.6150, χ₀ = -0.4551 eV⁻¹, χ = -0.1504 eV⁻¹, U = 4.448 eV
V (atom 15 and its equivalents): n₀ = 3.6142, χ₀ = -0.4559 eV⁻¹, χ = -0.1508 eV⁻¹, U = 4.433 eV



Occupation-matrix control in r²SCAN+U, polymorph S155, V with 0 electrons on seven of the cell's eight V ions, over which the whole cell's energy is shared, while the others start as they last ended: 1 of 1 starts converged (the shell has 1 high-spin filling), and the lowest 1 are listed. Heights are counted from the state that the search began with, which lies below them all
start           above lowest (eV an ion)  gap (eV)  moments (μB)
↑ none, ↓ none  0.0185                    0.00      V |m| 1.99 to 2.16 Se |m| 0.00 to 0.20

Occupation-matrix control in r²SCAN+U, polymorph S155, V with 1 electrons on one of the cell's eight V ions, over which the whole cell's energy is shared, while the others start as they last ended: 5 of 5 starts converged, and the lowest 5 end within 1 meV an ion of each other
above lowest (eV an ion)  gap (eV)  moments (μB)
0.0000                    0.00      V |m| 2.06 to 2.11 Se |m| 0.07 to 0.23

Our DFT code, U-ramping in r²SCAN+U, polymorph S155 (some columns)
ramp step   1: up U = 0.0000 eV  F+E_penalty+E_count = -244529.13513881 eV  (n_scf = 78, accepted)
ramp step   2: up U = 0.2500 eV  F+E_penalty+E_count = -244527.25613124 eV  (n_scf = 34, accepted)
ramp step   3: up U = 0.5000 eV  F+E_penalty+E_count = -244525.41204728 eV  (n_scf = 38, accepted)
ramp step   4: up U = 1.0000 eV  F+E_penalty+E_count = -244521.82323295 eV  (n_scf = 40, accepted)
ramp step   5: up U = 1.5000 eV  F+E_penalty+E_count = -244518.33730124 eV  (n_scf = 45, accepted)
ramp step   6: up U = 2.2500 eV  F+E_penalty+E_count = -244513.33857013 eV  (n_scf = 60, rejected: om_jump)
ramp step   7: up U = 1.8750 eV  F+E_penalty+E_count = -244515.79407850 eV  (n_scf = 36, accepted)
ramp step   8: up U = 2.2500 eV  F+E_penalty+E_count = -244513.33857013 eV  (n_scf = 31, accepted)
ramp step   9: up U = 3.0000 eV  F+E_penalty+E_count = -244508.65073189 eV  (n_scf = 29, accepted)
ramp step  10: up U = 3.7500 eV  F+E_penalty+E_count = -244504.30394419 eV  (n_scf = 31, rejected: om_jump)
ramp step  11: up U = 3.3750 eV  F+E_penalty+E_count = -244506.43757017 eV  (n_scf = 53, accepted)
ramp step  12: up U = 3.7500 eV  F+E_penalty+E_count = -244504.30394419 eV  (n_scf = 29, accepted)
ramp step  13: up U = 4.5000 eV  F+E_penalty+E_count = -244500.25413332 eV  (n_scf = 66, rejected: om_jump)
ramp step  14: up U = 4.1250 eV  F+E_penalty+E_count = -244502.24202735 eV  (n_scf = 51, accepted)
(the later steps, up to the full U, are left out; the next table has where the ramp ended)

The routes to the ground state at that U, polymorph S155. Each is named for its start, which the run is free to leave. The fillings tried have the nominal charge's count of electrons, or one within an electron of it. Where none of them beat the state that the search began with, an element's lowest filling is that state's
route                          E (eV)         gap (eV)  moments (μB)
lowest of all                  -244499.20998  0.0       V -2.15,+2.20,-2.16,-2.15,+2.18,-2.16,+2.19,+2.18 Se |m| 0.04 to 0.24
each element's lowest filling  -244499.01043  0.0       V +2.10,+2.09,+2.11,+2.10,+2.07,+2.11,+2.10,+2.06 Se |m| 0.07 to 0.23
Our code's search              -244499.20998  0.0       V -2.15,+2.20,-2.16,-2.15,+2.18,-2.16,+2.19,+2.18 Se |m| 0.04 to 0.24
U-ramping                      -244499.01051  0.0       V +2.10,+2.10,+2.11,+2.10,+2.08,+2.11,+2.10,+2.06 Se |m| 0.07 to 0.23

Unlike fillings after relaxation of the cell and atoms in r²SCAN+U+D4, polymorph S155. The spin orders are calculated on filling 2
state                      atoms  volume (Å³ an atom)  space group  E (eV)         gap (eV)  moments (μB)
filling 1 (stopped short)  56     37.417               P1           -244507.5994   0.0       V +2.40,+2.38,+2.36,+2.44,+2.37,+2.37,+2.37,+2.39 Se |m| 0.07 to 0.34
filling 2                  56     37.198               P1           -244507.67772  0.0       V +2.46,+2.40,+2.37,+2.50,+2.40,+2.38,+2.39,+2.42 Se |m| 0.05 to 0.38

The primitive cell to which the supercells and wavevectors below refer, and its spins, polymorph S155
a =   7.0011  -0.0743  -0.0048  (Å; length 7.002)
b =   1.4517  11.4603   0.0499  (Å; length 11.552)
c =   1.7423   4.9610  25.9486  (Å; length 26.476)
element  fractional position   moment (μB)
V        0.3002 0.5286 0.3568  +2.46
V        0.6112 0.3693 0.2426  +2.40
V        0.7944 0.5320 0.3557  +2.37
V        0.0159 0.8025 0.2497  +2.50
V        0.2046 0.9698 0.3609  +2.40
V        0.5139 0.8118 0.2495  +2.38
V        0.7001 0.9706 0.3606  +2.39
V        0.1131 0.3614 0.2436  +2.42

Collinear spin orders in r²SCAN+U, polymorph S155: the lowest 14 of 30, each against parallel spins in its own supercell (rows of the matrix on the primitive cell)
supercell    spins             above parallel (meV a primitive cell)  gap (eV)
101/010/002  dduduuuduududddu  -178.187                               0.00
101/010/002  ddduuuuduuuddddu  -162.414                               0.00
110/020/001  udddduuuduuuuddd  -160.406                               0.00
101/011/002  dduuuudduudddduu  -154.756                               0.00
110/020/001  uuuuuudddddddduu  -139.862                               0.00
110/020/001  udduudduduudduud  -133.898                               0.00
100/010/001  uuuddddu          -128.445                               0.00
101/010/002  duudduududduuddu  -119.594                               0.00
101/010/002  uuuduuuddddudddu  -116.143                               0.00
110/020/001  uudddduddduuuudu  -110.692                               0.00
110/020/001  duuududuudddudud  -104.911                               0.00
101/010/002  dudududuudududud  -47.809                                0.00
110/020/001  dududuududududdu  -44.782                                0.00
110/020/001  dduudduuuudduudd  -37.322                                0.00

The order that is called the lowest from here on, polymorph S155
dduduuuduududddu in 101/010/002

Orders of polymorph S155 that are left out of that ranking and of the fit
supercell    spins             above parallel (meV a primitive cell)  why
100/010/001  uduudddd          118.535                                A shell's filling changed, in it or in its cell's parallel start.
100/020/001  uduududddudduduu  77.171                                 A shell's filling changed, in it or in its cell's parallel start.

Heisenberg fit, E = −Σ J s·s′ over pairs of unit spins within 13.5 Å, polymorph S155: 30 orders, rms energy 163.008 meV, rms miss of an order that is left out 38.866 meV
pair  distance (Å)  pairs a cell  J (meV)         error (meV)
V–V   3.46–3.54     8             16.691          1.224
V–V   4.11–4.26     12            6.655           0.954
V–V   4.95–5.12     6             -6.272          1.288
V–V   5.89–6.07     3             2.260           2.769
V–V   6.12–6.32     9             -2.674          1.193
V–V   6.43–6.62     17            -1.135          0.870
V–V   6.71–6.80     3             -3.639          2.405
V–V   7.00–7.00     8             -14.785         0.623
V–V   7.97–8.12     4             not determined
V–V   8.26–8.39     6             not determined
V–V   8.47–8.61     8             not determined
V–V   8.69–8.85     6             not determined
V–V   9.21–9.33     2             not determined
V–V   9.45–9.64     18            not determined
V–V   9.73–9.92     5             not determined
V–V   9.94–10.07    5             not determined
V–V   10.17–10.31   4             not determined
V–V   10.46–10.57   12            not determined
V–V   11.04–11.17   4             not determined
V–V   11.35–11.53   6             not determined
V–V   11.55–11.72   22            not determined
V–V   11.76–11.93   10            not determined
V–V   12.00–12.07   6             not determined
V–V   12.35–12.55   8             not determined
V–V   12.78–12.91   20            not determined
V–V   13.47–13.50   2             not determined




Classical Monte Carlo on the fitted couplings, without anisotropy, polymorph S155. Those that aren't determined keep the damped fit's own values. The order parameter m is the root of the spins' share in their strongest wavevector, and the other columns are the largest cell's. χ is from the net moment's mean square with nothing subtracted, so in a cell with a net moment it grows with the cell
T (K)  m, 384 spins  m, 960 spins  m, 3584 spins  C (k_B a spin)  χ (μB/T a spin)  net moment / saturation  wavevector
13.1   0.709         0.722         0.587          1.03            0.00368          0.003                    0.429 0.375 0.25
17.3   0.779         0.914         0.525          0.86            0.0042           0.004                    0.429 0.375 0.25
21.4   0.784         0.780         0.521          1.21            0.0036           0.004                    0.429 0.375 0.5
28.4   0.745         0.715         0.542          0.95            0.00391          0.004                    0.429 0.375 0.25
37.7   0.679         0.716         0.609          1.04            0.00426          0.005                    0.429 0.375 0
50     0.709         0.662         0.496          0.98            0.00404          0.006                    0.429 0.375 0.25
61.9   0.705         0.639         0.460          1.33            0.00483          0.007                    0.429 0.375 0.25
77     0.587         0.582         0.401          1.31            0.00447          0.008                    0.429 0.375 0.5
102    0.417         0.393         0.214          1.35            0.0055           0.010                    0.429 0.25 0.5
135    0.309         0.233         0.132          1.11            0.00632          0.013                    0.429 0.375 0
167    0.288         0.199         0.112          0.50            0.00545          0.013                    0.429 0.25 0.25

Peaks in that Monte Carlo, polymorph S155
spins  peak of m's variance (K)  maximum of smoothed C (K)  its height (k_B a spin)
384    22.07                     94.6                       1.58
960    21.3                      102                        1.68
3584   41.24                     88.1                       1.49
peak of m's variance for 8 sets of couplings drawn from the fit's errors, each cooled through half as many temperatures, 384 spins (K): 35.43, 12.58, 19.72, 50.91, 31.86, 42.32, 19.42, 17.84
their standard deviation (K): 13.52
m at the lowest temperature (2 K), from the smallest cell to the largest: 0.720, 0.746, 0.608
the largest cell's strongest wavevector at the 26 temperatures below the peak: 0.429 0.375 0.25 at 13; 0.429 0.375 0.5 at 8; 0.429 0.375 0.75 at 4; 0.429 0.375 0 at 1
its highest m there: 0.694, too low to establish an order with one wavevector

The lowest order after its own relaxation in r²SCAN+U+D4, polymorph S155. A supercell has its own k-mesh, so this energy doesn't compare with the primitive cell's
state         atoms  volume (Å³ an atom)  space group  E (eV)         gap (eV)  moments (μB)
lowest order  112    38.894               P1           -489024.38931  0.539     V |m| 2.51 to 2.62 Se |m| 0.00 to 0.18



Our DFT code, the lowest of the runs with spin–orbit coupling, polymorph S155. Fully relativistic potentials give this energy a zero of its own.
  R²SCAN+U gives a shell that isn't half full too little orbital moment, in an f shell by several times, so its orbital and total
  moments here are unreliable
Magnetization: |M| = 0.0000 μB,  M = (+0.0000, -0.0000, -0.0000) μB
E sigma→0 (E₀):  -488874.508011 eV
--- Hubbard shell moments (per corrected site; Tr N in electrons; μ in μ_B) ---
  shell 0 (V): Tr N=3.5432  μ_S=(-2.1020, -2.1031, +0.0001)  μ_L=(+0.0176, +0.0263, +0.0056)  μ=(-2.0844, -2.0769, +0.0057)
  shell 1 (V): Tr N=3.4859  μ_S=(-2.0096, -2.0092, -0.0006)  μ_L=(+0.0197, +0.0161, -0.0072)  μ=(-1.9899, -1.9931, -0.0077)
  shell 2 (V): Tr N=3.4864  μ_S=(+2.0118, +2.0111, +0.0008)  μ_L=(-0.0207, -0.0162, +0.0075)  μ=(+1.9911, +1.9950, +0.0082)
  shell 3 (V): Tr N=3.4892  μ_S=(-2.0098, -2.0092, -0.0007)  μ_L=(+0.0209, +0.0159, -0.0073)  μ=(-1.9889, -1.9933, -0.0080)
  shell 4 (V): Tr N=3.4885  μ_S=(+2.0085, +2.0081, +0.0006)  μ_L=(-0.0196, -0.0160, +0.0070)  μ=(+1.9889, +1.9921, +0.0076)
  (the other shells' lines are left out)

Our DFT code, high-frequency dielectric tensor by linear response in HSE06, polymorph S155, and the hybrid's share of exact exchange
  4.606   -0.044    0.139
 -0.044    3.993    0.020
  0.139    0.020    2.521
3 / trace = 3 / 11.119 = 0.27
Our DFT code warned that the k-mesh looks too coarse for this response.



Starting structure, polymorph S2, from a relaxation in r²SCAN+rVV10 that was later run again
atoms  volume (Å³ an atom)
56     31.629

The state that goes on, after relaxation of the cell and atoms in r²SCAN+D4, polymorph S2
state    atoms  volume (Å³ an atom)  space group  E (eV)         gap (eV)  moments (μB)
start 1  56     33.242               P1           -244533.88017  0.0       V +0.70,+0.85,+0.83,+0.82,+0.87,+0.74,+0.93,+0.95 Se |m| 0.03 to 0.20

The primitive cell to which the supercells and wavevectors below refer, and its spins, polymorph S2
a =   6.7652  -0.0138  -0.0054  (Å; length 6.765)
b =   3.2956  11.2600  -0.0222  (Å; length 11.732)
c =   1.4024   5.6042  24.4119  (Å; length 25.086)
element  fractional position   moment (μB)
V        0.6506 0.5106 0.6432  +0.70
V        0.3137 0.6384 0.7703  +0.85
V        0.1189 0.5101 0.6446  +0.83
V        0.5239 0.2089 0.7526  +0.82
V        0.3303 0.0808 0.6267  +0.87
V        0.9922 0.2083 0.7540  +0.74
V        0.8645 0.0822 0.6254  +0.93
V        0.7794 0.6373 0.7715  +0.95


The order that is called the lowest from here on, polymorph S2
uudduududduuddud in 101/011/002
By total energy a primitive cell, a run in another supercell lies below it, because the two supercells' parallel starts differ by more than its lead over that run. That can come from their k-meshes, or from a parallel start trapped in a higher state, which would flatter its supercell's orders, so this order may not be the lowest.

Heisenberg fit, E = −Σ J s·s′ over pairs of unit spins within 13.5 Å, polymorph S2: 36 orders, rms energy 60.675 meV, rms miss of an order that is left out 31.820 meV
pair  distance (Å)  pairs a cell  J (meV)         error (meV)
V–V   3.15–3.17     4             31.944          5.921
V–V   3.60–3.62     4             -1.366          2.844
V–V   4.07–4.22     11            2.547           1.288
V–V   4.29–4.29     1             5.381           6.365
V–V   4.95–4.96     4             -1.978          2.846
V–V   5.63–5.81     4             -1.658          1.567
V–V   5.87–5.88     4             not determined
V–V   6.12–6.31     9             not determined
V–V   6.32–6.37     8             not determined
V–V   6.52–6.57     3             not determined
V–V   6.77–6.77     8             not determined
V–V   7.13–7.25     8             not determined
V–V   7.40–7.41     3             not determined
V–V   7.68–7.68     1             not determined
V–V   8.05–8.13     4             not determined
V–V   8.36–8.40     8             not determined
V–V   9.02–9.20     11            not determined
V–V   9.26–9.45     13            not determined
V–V   9.48–9.54     4             not determined
V–V   9.72–9.91     11            not determined
V–V   9.93–10.08    3             not determined
V–V   10.16–10.29   6             not determined
V–V   10.36–10.38   4             not determined
V–V   10.83–10.86   6             not determined
V–V   11.04–11.10   6             not determined
V–V   11.26–11.40   9             not determined
V–V   11.48–11.59   6             not determined
V–V   11.73–11.90   21            not determined
V–V   12.05–12.25   10            not determined
V–V   12.40–12.60   8             not determined
V–V   12.61–12.67   4             not determined
V–V   12.88–13.08   14            not determined
V–V   13.09–13.21   7             not determined
V–V   13.31–13.34   5             not determined




No Monte Carlo for polymorph S2, as the fit doesn't determine the couplings: it misses an order that is left out by over two fifths of the rms energy
range of the orders' energies, a spin, over k_B (K): 381

The lowest order after its own relaxation in r²SCAN+D4, polymorph S2. A supercell has its own k-mesh, so this energy doesn't compare with the primitive cell's
state         atoms  volume (Å³ an atom)  space group  E (eV)         gap (eV)  moments (μB)
lowest order  112    33.182               P1           -489067.88869  0.0       V |m| 0.76 to 1.01 Se |m| 0.00 to 0.18



Our DFT code, the lowest of the runs with spin–orbit coupling, polymorph S2. Fully relativistic potentials give this energy a zero of its own.
Magnetization: |M| = 0.8826 μB,  M = (+0.5971, +0.3285, -0.5608) μB
E sigma→0 (E₀):  -488916.270370 eV


The lowest order's own cell after that relaxation, and its moments over 0.3 μB, polymorph S2
a =  -3.9922  11.3312   0.3627  (Å; length 12.019)
b = -13.5491   0.6479  -0.1291  (Å; length 13.565)
c =  -1.3787  -4.6169  24.0795  (Å; length 24.557)
element  fractional position   moment (μB)
V        0.1587 0.5998 0.6399  +1.33
V        0.4060 0.6293 0.7565  +1.26
V        0.1590 0.8455 0.6394  -1.31
V        0.9725 0.7807 0.7590  -1.30
V        0.7250 0.9977 0.6419  +1.27
V        0.9725 0.0263 0.7586  +1.34
V        0.7260 0.7456 0.6416  -1.83
V        0.4050 0.3804 0.7573  +1.83
V        0.1587 0.0998 0.6399  -1.33
V        0.4060 0.1293 0.7565  -1.26
V        0.1590 0.3455 0.6394  +1.31
V        0.9725 0.2807 0.7590  +1.30
V        0.7250 0.4977 0.6419  -1.27
V        0.9725 0.5263 0.7586  -1.34
V        0.7260 0.2457 0.6416  +1.83
V        0.4050 0.8804 0.7573  -1.83

Starting structure, polymorph S25, from a relaxation in r²SCAN+rVV10 that was later run again
atoms  volume (Å³ an atom)
56     31.586

The state that goes on, after relaxation of the cell and atoms in r²SCAN+D4, polymorph S25
state    atoms  volume (Å³ an atom)  space group  E (eV)         gap (eV)  moments (μB)
start 1  56     33.181               P1           -244533.85446  0.0       V +0.81,+0.91,+0.73,+0.72,+0.91,+0.82,+0.89,+0.90 Se |m| 0.03 to 0.20

The primitive cell to which the supercells and wavevectors below refer, and its spins, polymorph S25
a =   6.7755  -0.0088   0.0024  (Å; length 6.776)
b =  -3.3287  11.2444   0.0409  (Å; length 11.727)
c =  -1.2775  -5.5232  24.3771  (Å; length 25.028)
element  fractional position   moment (μB)
V        0.8569 0.5027 0.6440  +0.81
V        0.0728 0.3766 0.7716  +0.91
V        0.3245 0.5022 0.6421  +0.73
V        0.2769 0.8052 0.7523  +0.72
V        0.5301 0.9310 0.6230  +0.91
V        0.7444 0.8046 0.7509  +0.82
V        0.0660 0.9322 0.6245  +0.90
V        0.5362 0.3750 0.7700  +0.90


The order that is called the lowest from here on, polymorph S25
uuuddddu in 100/010/001
By total energy a primitive cell, a run in another supercell lies below it, because the two supercells' parallel starts differ by more than its lead over that run. That can come from their k-meshes, or from a parallel start trapped in a higher state, which would flatter its supercell's orders, so this order may not be the lowest.

Heisenberg fit, E = −Σ J s·s′ over pairs of unit spins within 13.5 Å, polymorph S25: 35 orders, rms energy 123.075 meV, rms miss of an order that is left out 56.098 meV
pair  distance (Å)  pairs a cell  J (meV)         error (meV)
V–V   3.15–3.17     4             57.459          3.823
V–V   3.60–3.63     4             3.177           3.193
V–V   4.07–4.22     11            3.505           1.180
V–V   4.28–4.28     1             2.833           6.099
V–V   4.94–4.96     4             0.098           2.349
V–V   5.70–5.88     7             -1.775          1.645
V–V   5.90–5.90     1             not determined
V–V   6.12–6.31     9             -1.432          1.681
V–V   6.33–6.38     8             -0.787          1.632
V–V   6.54–6.57     3             not determined
V–V   6.78–6.78     8             not determined
V–V   7.15–7.32     9             not determined
V–V   7.55–7.60     3             not determined
V–V   8.05–8.12     4             not determined
V–V   8.37–8.41     8             not determined
V–V   8.94–9.12     9             not determined
V–V   9.14–9.31     9             not determined
V–V   9.39–9.55     10            not determined
V–V   9.74–9.93     10            not determined
V–V   9.95–10.12    6             not determined
V–V   10.17–10.31   3             not determined
V–V   10.38–10.40   5             not determined
V–V   10.78–10.97   8             not determined
V–V   11.09–11.25   12            not determined
V–V   11.41–11.60   7             not determined
V–V   11.73–11.92   19            not determined
V–V   11.93–12.05   7             not determined
V–V   12.23–12.42   8             not determined
V–V   12.44–12.47   4             not determined
V–V   12.68–12.82   10            not determined
V–V   12.99–13.14   12            not determined
V–V   13.22–13.28   9             not determined
in a few of the fitted runs a spin changed its size by about a third or more, which can distort the couplings




No Monte Carlo for polymorph S25, as the fit doesn't determine the couplings: it misses an order that is left out by over two fifths of the rms energy
range of the orders' energies, a spin, over k_B (K): 871

The lowest order after its own relaxation in r²SCAN+D4, polymorph S25
state         atoms  volume (Å³ an atom)  space group  E (eV)         gap (eV)  moments (μB)
lowest order  56     33.093               P1           -244533.89231  0.101     V +0.91,+1.05,+0.74,-0.72,-1.04,-0.93,-1.05,+1.05 Se |m| 0.01 to 0.20



Our DFT code, the lowest of the runs with spin–orbit coupling, polymorph S25. Fully relativistic potentials give this energy a zero of its own.
Magnetization: |M| = 0.0016 μB,  M = (-0.0016, +0.0001, +0.0003) μB
E sigma→0 (E₀):  -244458.081890 eV

Our DFT code, high-frequency dielectric response in HSE06, polymorph S25
The run had next to no gap, or gave an implausible tensor, so it sets no share of exact exchange, and the final method is HSE06+D4.


The lowest order's own cell after that relaxation, and its moments over 0.3 μB, polymorph S25
a =   6.8711   0.2813  -0.0265  (Å; length 6.877)
b =  -2.8946  11.0101  -0.4677  (Å; length 11.394)
c =  -1.6401  -6.6730  24.2891  (Å; length 25.242)
element  fractional position   moment (μB)
V        0.8576 0.4985 0.6362  +1.33
V        0.0997 0.3673 0.7524  +1.49
V        0.3585 0.4987 0.6362  +1.33
V        0.2460 0.8046 0.7590  -1.33
V        0.5048 0.9361 0.6425  -1.49
V        0.7466 0.8043 0.7591  -1.33
V        0.0037 0.9370 0.6432  -1.26
V        0.6009 0.3666 0.7527  +1.26

Starting structure, polymorph S252, as r²SCAN+rVV10 relaxed it
atoms  volume (Å³ an atom)
56     32.229

The state that goes on, after relaxation of the cell and atoms in r²SCAN+D4, polymorph S252
state    atoms  volume (Å³ an atom)  space group  E (eV)         gap (eV)  moments (μB)
start 1  56     33.561               P1           -244533.76028  0.0       V +0.85,+0.20,+0.87,+0.98,+1.01,+1.00,+1.00,+1.00 Se |m| 0.04 to 0.14

The primitive cell to which the supercells and wavevectors below refer, and its spins, polymorph S252
a =   6.7171  -0.0056   0.0098  (Å; length 6.717)
b =   0.0117  10.6070   0.0070  (Å; length 10.607)
c =   1.8161   4.8437  26.3841  (Å; length 26.886)
element  fractional position   moment (μB)
V        0.3470 0.8691 0.6425  +0.85
V        0.8212 0.8691 0.6426  +0.86
V        0.5522 0.0188 0.7596  +0.98
V        0.8375 0.4119 0.6341  +1.01
V        0.0522 0.0186 0.7584  +1.00
V        0.3358 0.4118 0.6341  +1.00
V        0.0549 0.5615 0.7502  +1.00



